# A search for the whole electrode reaction for F1-1: ScTl8FeBr12Cl2

Its self-consistent runs, the preliminary ones and those for corrections included. Energies and band edges depend on the cutoff and k-points, and different programs and functionals share no zero
| Program | Functional | Cutoff (eV) | Cell | Å³/atom | k-points | Energy (eV) | Pressure (GPa) | Largest force (eV/Å) |
| --- | --- | --- | --- | --- | --- | --- | --- | --- |
| VASP | r2scan+rvv10 (spin) | 500 | Fe2Br6 | 29.284 | 5 | −114.13127 |  | 0.0897 |
| VASP | r2scan+rvv10 (spin) | 600 | Fe2Br6 | 27.359 | 4 | −114.30814 | −0.011 | 0.0051 |
| VASP | r2scan+rvv10 | 500 | Fe2Br6 | 27.359 | 5 | −110.55025 |  | 1.2240 |
| VASP | r2scan+rvv10 (spin) | 500 | Fe2Br6 | 27.359 | 5 | −114.18080 |  | 0.0114 |
| VASP | r2scan+rvv10 (spin) | 500 | Fe2Br6 | 27.359 | 5 | −114.19061 |  | 0.0589 |
| VASP | r2scan+rvv10 (spin) | 500 | Fe4Br12 | 27.359 | 4 | −228.40699 |  | 0.0177 |
| VASP | r2scan+rvv10 (spin) | 500 | Fe2Br6 | 27.359 | 8 | −114.18058 |  | 0.0116 |
| VASP | r2scan+rvv10 (spin) | 500 | Fe4Br12 | 27.359 | 4 | −228.37706 |  | 0.0552 |
| VASP | r2scan+rvv10 (spin) | 600 | Fe4Br12 | 27.359 | 10 | −228.66601 | −0.036 | 0.0141 |
| VASP | r2scan+rvv10 (spin) | 500 | Tl1Br1 | 32.160 | 10 | −67.58338 |  | 0.0000 |
| VASP | r2scan+rvv10 | 600 | Tl1Br1 | 30.655 | 8 | −67.60516 | 0.065 | 0.0000 |
| VASP | r2scan+rvv10 | 600 | Tl1Br1 | 30.655 | 28 | −67.59419 | 0.182 | 0.0000 |
| VASP | r2scan+rvv10 (spin) | 500 | Tl6Sc2Br12 | 32.253 | 5 | −527.13344 |  | 0.0698 |
| VASP | r2scan+rvv10 | 600 | Tl6Sc2Br12 | 31.008 | 4 | −527.20849 | 0.064 | 0.0088 |
| VASP | r2scan+rvv10 | 600 | Tl6Sc2Br12 | 31.008 | 9 | −527.23983 | 0.040 | 0.0111 |
| VASP | r2scan+rvv10 (spin) | 500 | Tl4Fe4Cl16 | 31.522 | 5 | −391.67485 |  | 0.0984 |
| VASP | r2scan+rvv10 (spin) | 600 | Tl4Fe4Cl16 | 28.402 | 5 | −392.27037 | 0.023 | 0.0128 |
| VASP | r2scan+rvv10 | 500 | Tl4Fe4Cl16 | 28.402 | 5 | −379.66244 |  | 0.9891 |
| VASP | r2scan+rvv10 (spin) | 500 | Tl4Fe4Cl16 | 28.402 | 5 | −391.96419 |  | 0.0131 |
| VASP | r2scan+rvv10 (spin) | 500 | Tl4Fe4Cl16 | 28.402 | 5 | −391.98691 |  | 0.0171 |
| VASP | r2scan+rvv10 (spin) | 500 | Tl4Fe4Cl16 | 28.402 | 5 | −391.99299 |  | 0.0153 |
| VASP | r2scan+rvv10 (spin) | 600 | Tl4Fe4Cl16 | 28.402 | 12 | −392.30175 | 0.335 | 0.0113 |
| VASP | r2scan+rvv10 (spin) | 500 | Fe2Br2Cl4 | 34.765 | 9 | −86.75828 |  | 0.0583 |
| VASP | r2scan+rvv10 (spin) | 600 | Fe2Br2Cl4 | 26.564 | 7 | −87.09508 | −0.012 | 0.0163 |
| VASP | r2scan+rvv10 (spin) | 600 | Fe2Br2Cl4 | 26.484 | 10 | −87.09600 | 0.022 | 0.0069 |
| VASP | r2scan+rvv10 (spin) | 600 | Fe2Br2Cl4 | 26.484 | 42 | −87.09594 | 0.091 | 0.0069 |
| VASP | r2scan+rvv10 | 500 | Fe2Br2Cl4 | 26.484 | 17 | −82.29666 |  | 1.1765 |
| VASP | r2scan+rvv10 (spin) | 500 | Fe2Br2Cl4 | 26.484 | 17 | −86.95521 |  | 0.0170 |
| VASP | r2scan+rvv10 (spin) | 500 | Fe2Br2Cl4 | 26.484 | 17 | −87.01723 |  | 0.1002 |
| VASP | r2scan+rvv10 (spin) | 500 | Fe4Br4Cl8 | 26.484 | 11 | −173.93832 |  | 0.0153 |
| VASP | r2scan+rvv10 (spin) | 500 | Fe4Br4Cl8 | 26.484 | 14 | −174.00845 |  | 0.0884 |
| VASP | r2scan+rvv10 (spin) | 500 | Fe2Br2Cl4 | 26.484 | 18 | −86.95519 |  | 0.0174 |
| VASP | r2scan+rvv10 (spin) | 500 | Fe4Br4Cl8 | 26.484 | 11 | −174.05040 |  | 0.0918 |
| VASP | r2scan+rvv10 (spin) | 500 | Fe4Br4Cl8 | 26.484 | 14 | −174.01723 |  | 0.0805 |
| VASP | r2scan+rvv10 (spin) | 600 | Fe2Br2Cl4 | 26.484 | 37 | −87.15832 | −0.187 | 0.1035 |
| VASP | r2scan+rvv10 (spin) | 600 | Fe4Br4Cl8 | 26.484 | 22 | −174.33174 | −0.245 | 0.0984 |
| VASP | r2scan+rvv10 (spin) | 500 | Fe2Br2Cl4 | 34.765 | 17 | −86.75933 |  | 0.0596 |
| VASP | r2scan+rvv10 (spin) | 500 | Fe2Br2Cl4 | 34.765 | 17 | −86.78409 |  | 0.0551 |
| VASP | r2scan+rvv10 (spin) | 500 | Fe4Br4Cl8 | 34.765 | 11 | −173.53455 |  | 0.0606 |
| VASP | r2scan+rvv10 (spin) | 500 | Li1Br1 | 20.878 | 10 | −20.60768 |  | 0.0000 |
| VASP | r2scan+rvv10 | 600 | Li1Br1 | 20.242 | 8 | −20.60864 | 0.021 | 0.0000 |
| VASP | r2scan+rvv10 | 600 | Li1Br1 | 20.242 | 29 | −20.61835 | −0.082 | 0.0000 |
| VASP | r2scan+rvv10 (spin) | 500 | Li1Cl1 | 16.998 | 10 | −14.03082 |  | 0.0000 |
| VASP | r2scan+rvv10 | 600 | Li1Cl1 | 16.451 | 10 | −14.03993 | −0.006 | 0.0000 |
| VASP | r2scan+rvv10 | 600 | Li1Cl1 | 16.451 | 35 | −14.04104 | 0.012 | 0.0000 |
| VASP | r2scan+rvv10 (spin) | 500 | Sc2Fe4 | 14.509 | 8 | −88.86732 |  | 0.0000 |
| VASP | r2scan+rvv10 (spin) | 600 | Sc2Fe4 | 14.348 | 10 | −89.06147 | −0.088 | 0.0000 |
| VASP | r2scan+rvv10 | 500 | Sc2Fe4 | 14.348 | 20 | −85.96127 |  | 0.0000 |
| VASP | r2scan+rvv10 (spin) | 500 | Sc2Fe4 | 14.348 | 20 | −88.82966 |  | 0.0000 |
| VASP | r2scan+rvv10 (spin) | 500 | Sc2Fe4 | 14.348 | 40 | −87.38213 |  | 0.0000 |
| VASP | r2scan+rvv10 (spin) | 500 | Sc4Fe8 | 14.348 | 32 | −174.73333 |  | 0.0727 |
| VASP | r2scan+rvv10 (spin) | 500 | Sc2Fe4 | 14.348 | 22 | −88.83047 |  | 0.0000 |
| VASP | r2scan+rvv10 (spin) | 500 | Sc4Fe8 | 14.348 | 32 | −175.98634 |  | 0.7335 |
| VASP | r2scan+rvv10 (spin) | 600 | Sc2Fe4 | 14.348 | 29 | −89.09776 | −0.218 | 0.0000 |
| VASP | r2scan+rvv10 (spin) | 500 | Li26Tl6 | 18.381 | 3 | −428.03733 |  | 0.1076 |
| VASP | r2scan+rvv10 | 600 | Li26Tl6 | 18.016 | 3 | −428.42109 | 0.024 | 0.0071 |
| VASP | r2scan+rvv10 | 600 | Li26Tl6 | 18.016 | 10 | −428.09430 | −0.121 | 0.0305 |
| VASP | r2scan+rvv10 (spin) | 500 | Sc4Tl2 | 23.054 | 8 | −161.80430 |  | 0.0000 |
| VASP | r2scan+rvv10 (spin) | 600 | Sc4Tl2 | 22.758 | 15 | −161.84660 | −0.013 | 0.0000 |
| VASP | r2scan+rvv10 | 500 | Sc4Tl2 | 22.758 | 24 | −161.63871 |  | 0.0000 |
| VASP | r2scan+rvv10 (spin) | 500 | Sc4Tl2 | 22.758 | 24 | −161.82064 |  | 0.0000 |
| VASP | r2scan+rvv10 (spin) | 500 | Sc4Tl2 | 22.758 | 24 | −161.64890 |  | 0.0001 |
| VASP | r2scan+rvv10 (spin) | 500 | Sc8Tl4 | 22.758 | 33 | −323.55469 |  | 0.0700 |
| VASP | r2scan+rvv10 (spin) | 500 | Sc4Tl2 | 22.758 | 27 | −161.81913 |  | 0.0000 |
| VASP | r2scan+rvv10 (spin) | 500 | Sc8Tl4 | 22.758 | 33 | −323.55470 |  | 0.0672 |
| VASP | r2scan+rvv10 (spin) | 500 | Sc8Tl4 | 22.758 | 33 | −323.27616 |  | 0.0233 |
| VASP | r2scan+rvv10 (spin) | 600 | Sc4Tl2 | 22.758 | 40 | −161.86539 | −0.024 | 0.0000 |
| VASP | r2scan+rvv10 (spin) | 500 | Tl6Sc2Cl12 | 28.131 | 5 | −446.91827 |  | 0.0539 |
| VASP | r2scan+rvv10 | 600 | Tl6Sc2Cl12 | 27.019 | 5 | −447.03271 | 0.059 | 0.0052 |
| VASP | r2scan+rvv10 | 600 | Tl6Sc2Cl12 | 27.019 | 12 | −447.03579 | 0.103 | 0.0045 |
| VASP | r2scan+rvv10 (spin) | 500 | Li3Tl1 | 18.099 | 8 | −65.79491 |  | 0.0000 |
| VASP | r2scan+rvv10 (spin) | 600 | Li3Tl1 | 18.146 | 10 | −65.77781 | −0.000 | 0.0000 |
| VASP | r2scan+rvv10 (spin) | 600 | Li3Tl1 | 18.147 | 10 | −65.77781 | −0.007 | 0.0000 |
| VASP | r2scan+rvv10 | 600 | Li3Tl1 | 18.146 | 72 | −65.81104 | −0.150 | 0.0000 |
